# Inelastic neutron scattering: MnAg2B12O21, polymorph S11

The nominal charges in MnAg2B12O21 are Mn +2, Ag +2, B +3 and O -2.

Inelastic neutron scattering of polymorph S11: peaks of a powder's coherent one-phonon spectrum at 20 K, from the learned potential's phonons, averaged over Q from 2 to 10 1/Å
A peak is a bin, 1.30 meV wide, that stands over three combined standard errors above the dip between it and any higher one. The search starts after the first bin that lies wholly above 0.1 THz, and at most the ten highest are listed.
| Energy (meV) | THz | S (fm² per meV and atom) | Standard error of S over ten batches of directions |
| --- | --- | --- | --- |
| 4.6 | 1.10 | 0.1150 | ±0.0023 |
| 7.2 | 1.73 | 0.1011 | ±0.0023 |
| 15.0 | 3.62 | 0.1133 | ±0.0021 |
| 20.2 | 4.88 | 0.0673 | ±0.0013 |
| 31.9 | 7.71 | 0.0375 | ±0.0006 |
| 34.5 | 8.34 | 0.0349 | ±0.0010 |
| 39.7 | 9.60 | 0.0251 | ±0.0005 |
| 43.6 | 10.54 | 0.0245 | ±0.0005 |
| 52.7 | 12.74 | 0.0266 | ±0.0004 |
| 85.2 | 20.61 | 0.0241 | ±0.0005 |

Limits and warnings
The bars cover the sampling alone. Incoherent scattering, absorption, scattering by several phonons and the modes' widths are left out, as is which Q and E an instrument can reach.
For Ag in S11 62% of the rms force isn't harmonic at 600 K, so that element's motion is rough from there.
No separate long-range electric term is added to the phonons, so the splitting of longitudinal from transverse optical modes is missing at Γ and rough near it.
Neutrons are strongly absorbed by natural B, and that absorption is left out.
The potential has no spins, and magnetic scattering is left out.

Wall time and hardware
The phonons, the pair distributions and the neutron spectra together, in the learned potential, for S11 (36 atoms in the cell): 76 s on one H100 and 20 CPU cores, both shared with up to five other calculations.
